# Searches of neighbouring compositions: CaNi5Sn3

DFT here is VASP in r²SCAN+rVV10. “The potential” is a learned interatomic potential.

CaNi3Sn2, as DFT relaxed it:
P-62m; a 9.263, b 9.263, c 4.204, α 90.0, β 90.0, γ 120.0
Ca 2c 0.333 0.667 0.000
Ca 1b 0.000 0.000 0.500
Ni 6k 0.627 0.791 0.500
Ni 3f 0.000 0.708 0.000
Sn 3g 0.000 0.533 0.500
Sn 3f 0.000 0.257 0.000
Ca has 20 neighbours at 3.00–4.20 Å; Ni has 10 or 12 neighbours at 2.49–3.42 Å; Sn has 10 neighbours at 2.49–3.49 Å.

The relaxation of CaNi3Sn2 on the coarser k-mesh, printed by the script:
step   energy/eV  volume/Å³  force/(eV/Å)  pressure/GPa  cycles
   1  -298.83096     315.31        0.1034        -1.321      21
   2  -298.85845    312.267        0.0169        -0.092      16
   3  -298.85603      311.6        0.0196         0.224      18
   4  -298.85765    312.063         0.006        -0.215      22
   5  -298.84629    309.885         0.077         0.571      17
   6  -298.85653    311.598         0.007         0.125      16
   7  -298.85747    311.777        0.0029         0.146      17
   8  -298.85543    312.964         0.027         0.326      15
   9  -298.84748    315.092        0.0297          -0.7      18
  10  -298.85344    313.269         0.012        -0.284      17
  11  -298.85567    312.915        0.0195        -0.264      22
  12  -298.85711    312.685        0.0119         -0.19      19
  13  -298.85776    312.264        0.0122         0.085      18
  14   -298.8577    312.404        0.0025        -0.025      22

VASP's OSZICAR for CaNi3Sn2, on the final 8×4×4 k-mesh:
       N       E                     dE             d eps       ncg     rms          rms(c)
DAV:   1    -0.306356667673E+03   -0.30636E+03   -0.22815E+01 12904   0.163E+02    0.211E+01
DAV:   2    -0.333895576370E+03   -0.27539E+02   -0.66904E+01 10448   0.346E+02    0.876E+01
DAV:   3    -0.301131368344E+03    0.32764E+02   -0.65670E+01 10748   0.195E+02    0.188E+01
DAV:   4    -0.300259233266E+03    0.87214E+00   -0.63208E+00 10968   0.621E+01    0.109E+01
DAV:   5    -0.299235248857E+03    0.10240E+01   -0.20264E+00 12864   0.281E+01    0.634E+00
DAV:   6    -0.298919829354E+03    0.31542E+00   -0.97068E-01 12680   0.169E+01    0.317E+00
DAV:   7    -0.298861480508E+03    0.58349E-01   -0.38293E-01 11448   0.870E+00    0.168E+00
DAV:   8    -0.298854465295E+03    0.70152E-02   -0.20916E-01 12640   0.495E+00    0.537E-01
DAV:   9    -0.298862021489E+03   -0.75562E-02   -0.64638E-02 10616   0.549E+00    0.454E-01
DAV:  10    -0.298861847851E+03    0.17364E-03   -0.16581E-02 12408   0.293E+00    0.918E-02
DAV:  11    -0.298862375793E+03   -0.52794E-03   -0.48048E-03 12944   0.110E+00    0.251E-01
DAV:  12    -0.298862050957E+03    0.32484E-03   -0.17287E-03  9568   0.132E+00    0.963E-02
DAV:  13    -0.298861995426E+03    0.55531E-04   -0.58646E-04 11688   0.745E-01    0.648E-02
DAV:  14    -0.298861973403E+03    0.22023E-04   -0.22169E-04 10104   0.406E-01    0.159E-02
DAV:  15    -0.298861991976E+03   -0.18573E-04   -0.50644E-05  8232   0.141E-01    0.210E-02
DAV:  16    -0.298862003060E+03   -0.11085E-04   -0.23775E-05  6568   0.114E-01    0.999E-03
DAV:  17    -0.298862010235E+03   -0.71745E-05   -0.34776E-06  4624   0.515E-02    0.605E-03
DAV:  18    -0.298862012728E+03   -0.24927E-05   -0.22971E-06  4600   0.355E-02
   1 F= -.29886201E+03 E0= -.29884094E+03  d E =-.421440E-01

CaNi4Sn3, as DFT relaxed it:
Pmmn (origin choice 1); a 4.172, b 12.254, c 5.344, α 90.0, β 90.0, γ 90.0
Ca 2b 0.500 0.000 0.500
Ni 4e 0.500 0.311 0.230
Ni 4e 0.500 0.123 0.016
Sn 4e 0.000 0.200 0.284
Sn 2a 0.500 0.500 0.055
Ca has 18 neighbours at 2.99–4.17 Å; Ni has 8 or 10 neighbours at 2.50–3.14 Å; Sn has 10 neighbours at 2.50–3.42 Å.

The relaxation of CaNi4Sn3 on the coarser k-mesh, printed by the script:
step   energy/eV  volume/Å³  force/(eV/Å)  pressure/GPa  cycles
   1  -273.07784      275.9        0.1723        -1.214      13
   2  -273.12629    272.953        0.0399         0.078      17
   3  -273.12769    273.189        0.0351        -0.637      19
   4  -273.12598    272.259         0.035         0.485      27
   5  -273.12798    272.757        0.0203         0.047      30
   6  -273.12866    272.758        0.0224        -0.508      19
   7  -273.07546    271.564         0.224         0.436      23
   8  -273.12789    272.603        0.0226         0.178      21
   9   -273.1282    272.637        0.0143         0.577      24
  10  -273.12836    272.735        0.0379        -2.376      21
  11  -273.12482    272.867        0.0475         0.012      16
  12  -273.12831    272.683        0.0066         0.157      15
  13  -273.12824     272.68        0.0112         -0.12      24
  14  -273.10066    272.394        0.1297         0.178      29
  15  -273.12824     272.65        0.0119         0.172      21
  16   -273.1286    272.758          0.01         0.187      18
  17  -273.12908     273.21        0.0066        -0.047      21

VASP's OSZICAR for CaNi4Sn3, on the final 8×6×3 k-mesh:
       N       E                     dE             d eps       ncg     rms          rms(c)
DAV:   1    -0.295635923476E+03   -0.29564E+03   -0.79448E+01 23985   0.199E+02    0.385E+01
DAV:   2    -0.311315843012E+03   -0.15680E+02   -0.28111E+02 19290   0.484E+02    0.666E+01
DAV:   3    -0.275194445826E+03    0.36121E+02   -0.10841E+02 17520   0.321E+02    0.227E+01
DAV:   4    -0.273698686865E+03    0.14958E+01   -0.27649E+01 20310   0.139E+02    0.795E+00
DAV:   5    -0.273397336853E+03    0.30135E+00   -0.52790E+00 23760   0.314E+01    0.442E+00
DAV:   6    -0.273154862488E+03    0.24247E+00   -0.60724E-01 23505   0.221E+01    0.239E+00
DAV:   7    -0.273099083932E+03    0.55779E-01   -0.27123E-01 22530   0.776E+00    0.173E+00
DAV:   8    -0.273026268002E+03    0.72816E-01   -0.22174E-01 23595   0.930E+00    0.707E-01
DAV:   9    -0.273030453975E+03   -0.41860E-02   -0.60806E-02 22275   0.580E+00    0.429E-01
DAV:  10    -0.273028590609E+03    0.18634E-02   -0.14866E-02 22830   0.333E+00    0.184E-01
DAV:  11    -0.273028560013E+03    0.30596E-04   -0.63271E-03 23130   0.122E+00    0.114E-01
DAV:  12    -0.273028643556E+03   -0.83543E-04   -0.12908E-03 23370   0.566E-01    0.102E-01
DAV:  13    -0.273028575406E+03    0.68149E-04   -0.34646E-04 22710   0.489E-01    0.585E-02
DAV:  14    -0.273028559626E+03    0.15780E-04   -0.69937E-05 17385   0.160E-01    0.370E-02
DAV:  15    -0.273028553263E+03    0.63639E-05   -0.49661E-05 12570   0.138E-01    0.190E-02
DAV:  16    -0.273028566831E+03   -0.13569E-04   -0.46105E-05 15645   0.999E-02    0.225E-02
DAV:  17    -0.273028566965E+03   -0.13323E-06   -0.31236E-06  9600   0.428E-02
   1 F= -.27302857E+03 E0= -.27300816E+03  d E =-.408143E-01

CaNi6Sn3, as DFT relaxed it:
Pm; a 4.461, b 4.186, c 17.080, α 90.0, β 96.9, γ 90.0
Ca 1a 0.359 0.000 0.880
Ca 1a 0.016 0.000 0.110
Ni 1a 0.588 0.000 0.580
Ni 1b 0.180 0.500 0.424
Ni 1b 0.251 0.500 0.578
Ni 1a 0.517 0.000 0.423
Ni 1a 0.659 0.000 0.733
Ni 1b 0.101 0.500 0.267
Ni 1b 0.314 0.500 0.734
Ni 1a 0.449 0.000 0.270
Ni 1a 0.082 0.000 0.501
Ni 1b 0.948 0.500 0.961
Ni 1b 0.617 0.500 0.346
Ni 1b 0.760 0.500 0.659
Sn 1b 0.477 0.500 0.022
Sn 1b 0.714 0.500 0.502
Sn 1a 0.126 0.000 0.659
Sn 1a 0.984 0.000 0.343
Sn 1b 0.562 0.500 0.193
Sn 1b 0.840 0.500 0.814
Ca has 15 or 16 neighbours at 2.99–4.37 Å; Ni has 7 to 12 neighbours at 2.45–3.39 Å; Sn has 9 to 12 neighbours at 2.45–3.40 Å.

The relaxation of CaNi6Sn3 on the coarser k-mesh, printed by the script:
step   energy/eV  volume/Å³  force/(eV/Å)  pressure/GPa  cycles
   1  -322.56466     320.84        0.2231        -2.193      37
   2  -322.61719    316.041        0.0208         0.043      25
   3  -322.61727    316.096        0.0069         0.129      23
   4  -322.61726    316.455        0.0096         0.832      26
   5  -322.44584     327.96        0.1713        -3.847      28
   6  -322.61141    318.464        0.0135         -0.82      28
   7  -322.61561    317.468        0.0086        -0.469      25
   8  -322.61651     317.11        0.0098         0.564      27
   9   -322.6163    317.297        0.0131         3.179      23
  10  -322.61572    317.436        0.0139         0.199      28
  11  -322.58557    316.905        0.1234        -0.417      31
  12  -322.61719    316.041        0.0238         0.082      43
  13  -322.61752    316.219        0.0202         0.978      20
  14  -322.40039    321.757        0.4754        -2.026      30
  15  -322.61698    316.524        0.0349        -0.116      28
  16  -322.61744    316.384        0.0115         0.505      30
  17  -322.61706    316.449        0.0121         0.523      25
  18  -322.61677     316.63        0.0193         0.007      26

VASP's OSZICAR for CaNi6Sn3, on the final 8×8×2 k-mesh:
       N       E                     dE             d eps       ncg     rms          rms(c)
DAV:   1    -0.435309643208E+03   -0.43531E+03   -0.94545E+01 29235   0.515E+02    0.790E+01
DAV:   2    -0.109738994094E+04   -0.66208E+03   -0.13054E+03 30300   0.808E+02    0.184E+02
DAV:   3    -0.464049760742E+03    0.63334E+03   -0.17825E+03 33615   0.652E+02    0.117E+02
DAV:   4    -0.388246722208E+03    0.75803E+02   -0.71094E+02 33186   0.428E+02    0.866E+01
DAV:   5    -0.364798410094E+03    0.23448E+02   -0.34604E+02 35397   0.315E+02    0.696E+01
DAV:   6    -0.357259946791E+03    0.75385E+01   -0.24262E+02 34437   0.257E+02    0.483E+01
DAV:   7    -0.352580394012E+03    0.46796E+01   -0.13739E+02 34071   0.213E+02    0.463E+01
DAV:   8    -0.343581521081E+03    0.89989E+01   -0.48766E+01 35265   0.140E+02    0.291E+01
DAV:   9    -0.339298105477E+03    0.42834E+01   -0.19943E+01 35421   0.991E+01    0.309E+01
DAV:  10    -0.333856613067E+03    0.54415E+01   -0.98209E+00 34557   0.754E+01    0.226E+01
DAV:  11    -0.327934136663E+03    0.59225E+01   -0.61783E+00 35094   0.637E+01    0.157E+01
DAV:  12    -0.325485091545E+03    0.24490E+01   -0.31192E+00 35841   0.494E+01    0.121E+01
DAV:  13    -0.324350563462E+03    0.11345E+01   -0.12038E+00 35841   0.304E+01    0.100E+01
DAV:  14    -0.323807320346E+03    0.54324E+00   -0.58287E-01 35760   0.170E+01    0.829E+00
DAV:  15    -0.323391950757E+03    0.41537E+00   -0.27946E-01 34437   0.168E+01    0.694E+00
DAV:  16    -0.322956166755E+03    0.43578E+00   -0.38791E-01 34878   0.213E+01    0.541E+00
DAV:  17    -0.322664127043E+03    0.29204E+00   -0.54935E-01 35463   0.230E+01    0.273E+00
DAV:  18    -0.322644605641E+03    0.19521E-01   -0.26763E-01 35940   0.105E+01    0.153E+00
DAV:  19    -0.322693189915E+03   -0.48584E-01   -0.12763E-01 31521   0.129E+01    0.233E+00
DAV:  20    -0.322632935918E+03    0.60254E-01   -0.10401E-01 34752   0.119E+01    0.915E-01
DAV:  21    -0.322633947418E+03   -0.10115E-02   -0.50453E-02 35364   0.571E+00    0.944E-01
DAV:  22    -0.322638130372E+03   -0.41830E-02   -0.49428E-02 31728   0.780E+00    0.100E+00
DAV:  23    -0.322637623306E+03    0.50707E-03   -0.54742E-02 32925   0.933E+00    0.114E+00
DAV:  24    -0.322631855901E+03    0.57674E-02   -0.17653E-02 35724   0.323E+00    0.686E-01
DAV:  25    -0.322629596728E+03    0.22592E-02   -0.79256E-03 34950   0.278E+00    0.238E-01
DAV:  26    -0.322630057445E+03   -0.46072E-03   -0.30247E-03 34230   0.159E+00    0.303E-01
DAV:  27    -0.322629482191E+03    0.57525E-03   -0.16864E-03 29937   0.153E+00    0.606E-02
DAV:  28    -0.322629644033E+03   -0.16184E-03   -0.10564E-03 33798   0.805E-01    0.151E-01
DAV:  29    -0.322629505985E+03    0.13805E-03   -0.33634E-04 28686   0.627E-01    0.456E-02
DAV:  30    -0.322629554288E+03   -0.48302E-04   -0.24184E-04 27228   0.368E-01    0.702E-02
DAV:  31    -0.322629518676E+03    0.35612E-04   -0.82915E-05 19452   0.286E-01    0.162E-02
DAV:  32    -0.322629524777E+03   -0.61013E-05   -0.20784E-05 17661   0.858E-02    0.113E-02
DAV:  33    -0.322629522621E+03    0.21561E-05   -0.38813E-06 12207   0.544E-02
   1 F= -.32262952E+03 E0= -.32259602E+03  d E =-.670108E-01

CaNi6Sn4, as DFT relaxed it:
P-6; a 6.991, b 6.991, c 4.164, α 90.0, β 90.0, γ 120.0
Ca 1b 0.000 0.000 0.500
Ni 3k 0.896 0.506 0.500
Ni 3j 0.570 0.869 0.000
Sn 1d 0.333 0.667 0.500
Sn 3j 0.381 0.116 0.000
Ca has 17 neighbours at 3.15–4.16 Å; Ni has 10 or 11 neighbours at 2.51–3.39 Å; Sn has 9 or 11 neighbours at 2.53–3.15 Å.

The relaxation of CaNi6Sn4 on the coarser k-mesh, printed by the script:
step   energy/eV  volume/Å³  force/(eV/Å)  pressure/GPa  cycles
   1  -185.96406    178.712        0.1084         -1.37      24
   2  -185.97846    176.786        0.0119        -0.159      15
   3  -185.97865    176.509        0.0131        -0.555      18
   4  -185.63788    166.772        0.3704         8.841      29
   5  -185.97722    176.061        0.0199          0.57      18
   6  -185.97806    176.308        0.0131         1.939      32
   7  -185.97839    176.465        0.0219         0.548      19
   8  -185.97791    176.473        0.0175        -1.315      20
   9  -185.96319    175.527        0.1139         0.937      17
  10  -185.97699      176.2        0.0239         0.458      16
  11  -185.97742    176.305        0.0143        -0.465      18
  12  -185.97779    176.281        0.0129         0.384      23
  13   -185.9785    176.286        0.0339        -0.516      22
  14  -185.97821    176.286        0.0112         -0.05      23

VASP's OSZICAR for CaNi6Sn4, on the final 8×6×6 k-mesh:
       N       E                     dE             d eps       ncg     rms          rms(c)
DAV:   1    -0.198637252902E+03   -0.19864E+03   -0.42426E+01 16304   0.242E+02    0.271E+01
DAV:   2    -0.215540901380E+03   -0.16904E+02   -0.10935E+02 13408   0.485E+02    0.699E+01
DAV:   3    -0.194026717898E+03    0.21514E+02   -0.83421E+01 13184   0.328E+02    0.338E+01
DAV:   4    -0.187320801950E+03    0.67059E+01   -0.12903E+01 13232   0.121E+02    0.114E+01
DAV:   5    -0.186785549899E+03    0.53525E+00   -0.35140E+00 15824   0.410E+01    0.785E+00
DAV:   6    -0.186325375492E+03    0.46017E+00   -0.85082E-01 16432   0.184E+01    0.537E+00
DAV:   7    -0.186024133690E+03    0.30124E+00   -0.37979E-01 16208   0.193E+01    0.252E+00
DAV:   8    -0.185981251741E+03    0.42882E-01   -0.32391E-01 15672   0.168E+01    0.433E-01
DAV:   9    -0.185991657441E+03   -0.10406E-01   -0.10763E-01 12984   0.835E+00    0.178E-01
DAV:  10    -0.185994376053E+03   -0.27186E-02   -0.25112E-02 16080   0.297E+00    0.387E-01
DAV:  11    -0.185994642569E+03   -0.26652E-03   -0.27332E-03 15624   0.951E-01    0.414E-01
DAV:  12    -0.185994926406E+03   -0.28384E-03   -0.65108E-04 15256   0.531E-01    0.475E-01
DAV:  13    -0.185994393145E+03    0.53326E-03   -0.78296E-04 12752   0.101E+00    0.576E-01
DAV:  14    -0.185995043673E+03   -0.65053E-03   -0.30750E-03 16576   0.218E+00    0.578E-01
DAV:  15    -0.185994865074E+03    0.17860E-03   -0.95225E-04 16216   0.562E-01    0.561E-01
DAV:  16    -0.185994743113E+03    0.12196E-03   -0.13761E-04  9512   0.322E-01    0.493E-01
DAV:  17    -0.185994294011E+03    0.44910E-03   -0.19842E-04 15624   0.502E-01    0.241E-01
DAV:  18    -0.185994144936E+03    0.14907E-03   -0.23061E-04 12336   0.381E-01    0.855E-02
DAV:  19    -0.185994148403E+03   -0.34670E-05   -0.81059E-05 11200   0.220E-01    0.621E-02
DAV:  20    -0.185994150213E+03   -0.18100E-05   -0.80236E-06  7016   0.530E-02
   1 F= -.18599415E+03 E0= -.18597674E+03  d E =-.348152E-01

Ni3Sn, as DFT relaxed it:
Pm-3m; a 3.676, b 3.676, c 3.676, α 90.0, β 90.0, γ 90.0
Ni 3c 0.000 0.500 0.500
Sn 1a 0.000 0.000 0.000
Ni has 12 neighbours at 2.60 Å; Sn has 12 neighbours at 2.60 Å.

The relaxation of Ni3Sn on the coarser k-mesh, printed by the script:
step  energy/eV  volume/Å³  force/(eV/Å)  pressure/GPa  cycles
   1  -62.02121     50.229             0        -2.076      26
   2  -62.02456     49.674             0         0.209      16

VASP's OSZICAR for Ni3Sn, on the final 9×9×9 k-mesh:
       N       E                     dE             d eps       ncg     rms          rms(c)
DAV:   1     0.875893413405E+03    0.87589E+03   -0.39383E+04 10880   0.835E+03
DAV:   2    -0.172584209483E+02   -0.89315E+03   -0.85546E+03 12960   0.158E+03
DAV:   3    -0.842310910170E+02   -0.66973E+02   -0.66633E+02 12320   0.414E+02
DAV:   4    -0.868987611574E+02   -0.26677E+01   -0.26657E+01 11104   0.542E+01
DAV:   5    -0.870781643587E+02   -0.17940E+00   -0.17940E+00 10144   0.139E+01
DAV:   6    -0.870935879999E+02   -0.15424E-01   -0.15424E-01 10912   0.429E+00    0.367E+01
DAV:   7    -0.619120837956E+02    0.25182E+02   -0.47626E+01  9536   0.340E+02    0.110E+01
DAV:   8    -0.620642456536E+02   -0.15216E+00   -0.34195E+00 13296   0.782E+01    0.769E+00
DAV:   9    -0.619961557318E+02    0.68090E-01   -0.21666E-01 11536   0.130E+01    0.274E+00
DAV:  10    -0.620183115685E+02   -0.22156E-01   -0.89419E-02 12720   0.928E+00    0.101E+00
DAV:  11    -0.620333832355E+02   -0.15072E-01   -0.17144E-02 11856   0.540E+00    0.474E-01
DAV:  12    -0.620353342282E+02   -0.19510E-02   -0.11354E-03 11920   0.565E-01    0.283E-01
DAV:  13    -0.620351572450E+02    0.17698E-03   -0.15364E-03 10704   0.117E+00    0.127E-01
DAV:  14    -0.620348225573E+02    0.33469E-03   -0.24557E-04 12064   0.389E-01    0.546E-02
DAV:  15    -0.620347979487E+02    0.24609E-04   -0.47512E-05 12032   0.273E-01    0.288E-02
DAV:  16    -0.620347711857E+02    0.26763E-04   -0.24075E-05 10528   0.224E-01    0.146E-02
DAV:  17    -0.620347707554E+02    0.43034E-06   -0.67908E-06  7888   0.110E-01
   1 F= -.62034771E+02 E0= -.62029622E+02  d E =-.102972E-01  mag=     0.1209

CaNiSn, as DFT relaxed it:
Pnma; a 7.295, b 4.502, c 7.500, α 90.0, β 90.0, γ 90.0
Ca 4c 0.517 0.250 0.811
Ni 4c 0.810 0.250 0.094
Sn 4c 0.677 0.250 0.416
Ca has 16 neighbours at 3.01–3.76 Å; Ni has 10 neighbours at 2.61–3.40 Å; Sn has 10 neighbours at 2.61–3.26 Å.

The relaxation of CaNiSn on the coarser k-mesh, printed by the script:
step   energy/eV  volume/Å³  force/(eV/Å)  pressure/GPa  cycles
   1  -199.55256    251.185        0.0956         -1.49      16
   2  -199.57458    246.194        0.0984         0.024      19
   3  -199.59138    246.148        0.0441         0.225      16
   4  -199.59663    246.376        0.0114         0.013      17
   5  -199.59595    246.134        0.0176        -0.209      19
   6  -199.59614    245.452        0.0236          0.17      21
   7  -199.59515    245.115        0.0395         0.104      18
   8  -199.58439    244.717        0.0487         0.363      21
   9  -199.59446    245.354         0.016         0.323      18
  10  -199.59601     245.86        0.0377          1.61      18
  11  -199.48896    254.397        0.1727        -2.105      19
  12  -199.59203    248.221        0.0263        -0.548      29
  13   -199.5956    247.348        0.0103         -0.35      15
  14  -199.59558    245.932        0.0284         0.205      19
  15   -199.5968    246.433        0.0081        -0.096      17
  16   -199.5966    246.312        0.0034         0.002      20

VASP's OSZICAR for CaNiSn, on the final 8×5×5 k-mesh:
       N       E                     dE             d eps       ncg     rms          rms(c)
DAV:   1    -0.199599897821E+03   -0.19960E+03   -0.34354E+00 16584   0.263E+01    0.266E+00
DAV:   2    -0.199742282465E+03   -0.14238E+00   -0.11871E+00 17056   0.297E+01    0.393E+00
DAV:   3    -0.199616025748E+03    0.12626E+00   -0.47754E-01 16864   0.196E+01    0.874E-01
DAV:   4    -0.199629620666E+03   -0.13595E-01   -0.84722E-02 18360   0.338E+00    0.554E-01
DAV:   5    -0.199633862143E+03   -0.42415E-02   -0.22029E-02 18168   0.225E+00    0.208E-01
DAV:   6    -0.199633935466E+03   -0.73323E-04   -0.41657E-03 17856   0.115E+00    0.328E-02
DAV:   7    -0.199633978626E+03   -0.43160E-04   -0.94356E-04 17608   0.290E-01    0.267E-02
DAV:   8    -0.199633930852E+03    0.47774E-04   -0.32063E-04 14624   0.142E-01    0.245E-02
DAV:   9    -0.199633960075E+03   -0.29223E-04   -0.79924E-05 11648   0.102E-01    0.110E-02
DAV:  10    -0.199633970211E+03   -0.10136E-04   -0.20998E-05  8816   0.723E-02    0.296E-03
DAV:  11    -0.199633972834E+03   -0.26229E-05   -0.81413E-06  8248   0.473E-02
   1 F= -.19963397E+03 E0= -.19961803E+03  d E =-.318909E-01

The lowest states of the two searches for CaNi6Sn4, in the potential:
group  atoms  Å³/atom  meV/atom
P-6       11    16.25       0.0
P-6       11    16.25       0.0
Pmn21     22    15.69      23.3
Pmn21     22    15.69      23.3
Cm        11    16.24      23.5
Cm        11    16.24      23.5
Pbam      22    16.58      25.7
Cm        22    16.39      28.0
P21/m     22    15.85      35.6
Pmc21     44    16.34      35.6
P3m1      11    16.59      36.9
Cm        22    16.18      41.8

The lowest of them:
P-6; a 7.034, b 7.034, c 4.171, α 90.0, β 90.0, γ 120.0
Ca 1b 0.000 0.000 0.500
Ni 3k 0.897 0.390 0.500
Ni 3j 0.569 0.701 0.000
Sn 1d 0.333 0.667 0.500
Sn 3j 0.382 0.266 0.000
Ca has 17 neighbours at 3.16–4.17 Å; Ni has 10 or 11 neighbours at 2.54–3.40 Å; Sn has 9 or 11 neighbours at 2.54–3.17 Å.

The lowest states of the two searches for CaNi7Sn4, in the potential:
group  atoms  Å³/atom  meV/atom
Cmcm      24    15.57       0.0
Cmcm      24    15.57       0.0
Cmc21     24    16.19       3.8
Cm        24    15.89       5.1
P21       24    15.61       7.8
Cm        24    15.72      10.0
Pm        24    15.66      12.3
Pm        24    15.72      15.0
Pm        24    15.71      15.6
Cm        12    15.62      15.7
Pm        24    15.70      16.5
P-3m1     12    15.77      21.0

The lowest of them:
Cmcm; a 20.431, b 7.055, c 5.184, α 90.0, β 90.0, γ 90.0
Ca 4c 0.000 0.218 0.250
Ni 8e 0.704 0.500 0.000
Ni 8e 0.903 0.500 0.000
Ni 8g 0.701 0.172 0.250
Ni 4c 0.000 0.615 0.250
Sn 8g 0.687 0.817 0.250
Sn 8g 0.903 0.853 0.250
Ca has 13 neighbours at 2.80–3.30 Å; Ni has 9 to 12 neighbours at 2.48–3.10 Å; Sn has 9 or 10 neighbours at 2.48–3.30 Å.

The lowest states of the two searches for CaNi4Sn2, in the potential:
group   atoms  Å³/atom  meV/atom
I4/mcm     14    16.30       0.0
I4/mcm     14    16.30       0.0
P21/m      14    16.17      60.7
P21/m      14    16.17      60.7
P1         28    16.47      61.5
Pmn21      14    16.23      65.3
Pmn21      14    16.23      65.3
P1         28    16.30      66.1
P1         28    16.33      70.0
P1         28    16.35      70.1
P1         28    16.32      70.2
P1         28    16.39      75.2

The lowest of them:
I4/mcm; a 7.649, b 7.649, c 7.804, α 90.0, β 90.0, γ 90.0
Ca 4a 0.000 0.000 0.750
Ni 16l 0.140 0.360 0.335
Sn 8h 0.342 0.158 0.500
Ca has 18 neighbours at 3.03–3.90 Å; Ni has 10 neighbours at 2.52–3.03 Å; Sn has 12 neighbours at 2.54–3.48 Å.

The lowest states of the two searches for CaNi3Sn2, in the potential:
group   atoms  Å³/atom  meV/atom
P-62m      18    17.52       0.0
P-62m      18    17.52       0.0
P6/mmm     24    17.33      41.0
P21/m      12    17.70      43.6
Amm2       18    17.40      47.1
Amm2       18    17.41      47.1
Pnma       24    17.22      50.1
Pm         24    17.73      51.8
Pm         24    17.84      55.7
P21/m      24    17.20      57.4
P21/m      24    17.20      57.4
P-1        36    17.23      58.3

The lowest of them:
P-62m; a 9.273, b 9.273, c 4.234, α 90.0, β 90.0, γ 120.0
Ca 2c 0.667 0.333 0.000
Ca 1b 0.000 0.000 0.500
Ni 6k 0.792 0.165 0.500
Ni 3f 0.707 0.707 0.000
Sn 3g 0.531 0.531 0.500
Sn 3f 0.258 0.258 0.000
Ca has 18 or 20 neighbours at 3.00–4.23 Å; Ni has 10 or 12 neighbours at 2.49–3.45 Å; Sn has 10 neighbours at 2.49–3.49 Å.

The lowest states of the two searches for CaNi6Sn3, in the potential:
group  atoms  Å³/atom  meV/atom
Pm        20    16.04       0.0
Cm        20    16.13       5.1
Amm2      10    15.95       5.5
C2/m      10    15.63      18.4
C2/m      10    15.63      18.4
Pm        20    15.83      18.7
C2/m      20    15.83      18.9
C2        20    15.79      19.8
Cm        20    15.80      21.2
Imm2      10    15.83      22.5
C2/m      10    15.71      24.2
Cm        20    15.63      29.0

The lowest of them:
Pm; a 4.475, b 4.205, c 17.182, α 90.0, β 97.1, γ 90.0
Ca 1a 0.366 0.000 0.882
Ca 1a 0.011 0.000 0.110
Ni 1a 0.592 0.000 0.580
Ni 1b 0.176 0.500 0.423
Ni 1b 0.250 0.500 0.579
Ni 1a 0.517 0.000 0.423
Ni 1a 0.667 0.000 0.734
Ni 1b 0.095 0.500 0.265
Ni 1b 0.317 0.500 0.736
Ni 1a 0.445 0.000 0.268
Ni 1a 0.078 0.000 0.501
Ni 1b 0.945 0.500 0.962
Ni 1b 0.618 0.500 0.345
Ni 1b 0.767 0.500 0.659
Sn 1b 0.474 0.500 0.024
Sn 1b 0.711 0.500 0.502
Sn 1a 0.133 0.000 0.660
Sn 1a 0.983 0.000 0.343
Sn 1b 0.556 0.500 0.191
Sn 1b 0.844 0.500 0.815
Ca has 15 or 16 neighbours at 3.01–4.41 Å; Ni has 7 to 12 neighbours at 2.47–3.38 Å; Sn has 9 to 12 neighbours at 2.47–3.41 Å.

The lowest states of the two searches for CaNi4Sn3, in the potential:
group  atoms  Å³/atom  meV/atom
Pmmn      16    17.24       0.0
C2/m       8    17.23       5.7
C2/m       8    17.23       5.7
Cmcm      16    17.31       6.2
Cmcm      16    17.31       6.2
Imm2       8    17.39       6.8
Imm2       8    17.39       6.8
Pm        16    17.32       9.9
Pm        32    17.26      23.0
Cm        16    17.18      26.1
P1        32    17.72      26.3
P-1       16    17.29      36.0

The lowest of them:
Pmmn (origin choice 1); a 4.216, b 12.143, c 5.390, α 90.0, β 90.0, γ 90.0
Ca 2b 0.500 0.000 0.506
Ni 4e 0.500 0.311 0.231
Ni 4e 0.500 0.121 0.019
Sn 4e 0.000 0.201 0.287
Sn 2a 0.500 0.500 0.047
Ca has 18 neighbours at 3.01–4.22 Å; Ni has 8 or 10 neighbours at 2.50–3.13 Å; Sn has 10 neighbours at 2.50–3.43 Å.
